# A search under pressure: V3Sn5ClO12

DFT here is VASP in r²SCAN+rVV10.

S1 at 15 GPa, as DFT relaxed it:
P1; a 6.080, b 6.948, c 12.266, α 100.8, β 97.2, γ 102.6
V 0.981 0.684 0.910
V 0.250 0.226 0.455
V 0.808 0.027 0.862
V 0.518 0.474 0.302
V 0.292 0.025 0.863
V 0.193 0.382 0.069
Sn 0.864 0.956 0.172
Sn 0.079 0.315 0.693
Sn 0.695 0.383 0.067
Sn 0.415 0.753 0.594
Sn 0.476 0.680 0.907
Sn 0.359 0.956 0.173
Sn 0.740 0.209 0.449
Sn 0.580 0.311 0.696
Sn 0.911 0.750 0.590
Sn 0.032 0.492 0.309
Cl 0.630 0.838 0.379
Cl 0.139 0.862 0.384
O 0.772 0.564 0.222
O 0.488 0.848 0.788
O 0.845 0.455 0.629
O 0.805 0.501 0.425
O 0.796 0.862 0.979
O 0.465 0.542 0.034
O 0.112 0.193 0.941
O 0.803 0.147 0.736
O 0.424 0.257 0.141
O 0.000 0.139 0.539
O 0.457 0.202 0.337
O 0.159 0.522 0.834
O 0.274 0.559 0.216
O 0.988 0.847 0.796
O 0.348 0.449 0.624
O 0.314 0.498 0.423
O 0.290 0.867 0.981
O 0.984 0.546 0.028
O 0.604 0.171 0.928
O 0.297 0.154 0.739
O 0.933 0.249 0.135
O 0.494 0.137 0.541
O 0.967 0.200 0.336
O 0.675 0.513 0.839
V has 6 or 7 Cl/O at 1.78–2.43 Å; Sn has 3 to 7 Cl/O at 1.95–2.48 Å (uncounted ones from 2.44); V–V contacts of 2.89 Å.

VASP's OSZICAR for S1 at 15 GPa, and the stress from its OUTCAR, to which the script adds a correction for the finite basis (the Pulay stress):
       N       E                     dE             d eps       ncg     rms          rms(c)
DAV:   1     0.118333926087E+05    0.11833E+05   -0.95280E+04 76620   0.108E+04
DAV:   2     0.480430096762E+04   -0.70291E+04   -0.62874E+04 66990   0.280E+03
DAV:   3     0.104612487563E+04   -0.37582E+04   -0.35100E+04 74505   0.104E+03
DAV:   4    -0.255596245715E+03   -0.13017E+04   -0.12216E+04 84405   0.722E+02
DAV:   5    -0.616186989970E+03   -0.36059E+03   -0.34578E+03 84915   0.560E+02
DAV:   6    -0.713849025326E+03   -0.97662E+02   -0.94042E+02 85800   0.302E+02    0.896E+01
DAV:   7    -0.565942841775E+03    0.14791E+03   -0.40897E+02 87060   0.211E+02    0.522E+01
DAV:   8    -0.564718841122E+03    0.12240E+01   -0.12605E+02 88320   0.139E+02    0.386E+01
DAV:   9    -0.567570657075E+03   -0.28518E+01   -0.53543E+01 87030   0.925E+01    0.326E+01
DAV:  10    -0.568496398296E+03   -0.92574E+00   -0.26386E+01 87480   0.578E+01    0.248E+01
DAV:  11    -0.570295474972E+03   -0.17991E+01   -0.11578E+01 88290   0.347E+01    0.154E+01
DAV:  12    -0.570053666481E+03    0.24181E+00   -0.35409E+00 88125   0.271E+01    0.977E+00
DAV:  13    -0.569755255246E+03    0.29841E+00   -0.16735E+00 87780   0.177E+01    0.447E+00
DAV:  14    -0.569808859993E+03   -0.53605E-01   -0.62694E-01 88200   0.891E+00    0.238E+00
DAV:  15    -0.569811995657E+03   -0.31357E-02   -0.16476E-01 88320   0.437E+00    0.189E+00
DAV:  16    -0.569815549869E+03   -0.35542E-02   -0.60741E-02 87285   0.236E+00    0.109E+00
DAV:  17    -0.569818831668E+03   -0.32818E-02   -0.28524E-02 88215   0.187E+00    0.498E-01
DAV:  18    -0.569819997474E+03   -0.11658E-02   -0.93359E-03 87330   0.126E+00    0.266E-01
DAV:  19    -0.569820448841E+03   -0.45137E-03   -0.29890E-03 88320   0.500E-01    0.150E-01
DAV:  20    -0.569820599858E+03   -0.15102E-03   -0.11703E-03 85440   0.437E-01    0.113E-01
DAV:  21    -0.569820678530E+03   -0.78672E-04   -0.47133E-04 70005   0.206E-01    0.603E-02
DAV:  22    -0.569820702410E+03   -0.23880E-04   -0.21799E-04 57045   0.140E-01    0.610E-02
DAV:  23    -0.569820734497E+03   -0.32087E-04   -0.73932E-05 50460   0.104E-01    0.258E-02
DAV:  24    -0.569820737009E+03   -0.25123E-05   -0.33262E-05 39000   0.722E-02
   1 F= -.56982074E+03 E0= -.56980383E+03  d E =-.338061E-01  mag=    10.2624
  in kB     142.86368   142.90905   142.76096     0.01748    -0.07011     0.02607
  external pressure =      142.84 kB  Pullay stress =        0.00 kB

S23 at 15 GPa, as DFT relaxed it:
P1; a 6.095, b 6.922, c 12.187, α 100.5, β 97.3, γ 102.7
V 0.901 0.696 0.899
V 0.681 0.230 0.456
V 0.732 0.013 0.859
V 0.953 0.482 0.302
V 0.403 0.699 0.899
V 0.234 0.018 0.859
Sn 0.288 0.956 0.169
Sn 0.012 0.318 0.699
Sn 0.622 0.395 0.060
Sn 0.347 0.757 0.590
Sn 0.788 0.961 0.171
Sn 0.174 0.217 0.451
Sn 0.513 0.318 0.697
Sn 0.121 0.393 0.060
Sn 0.846 0.751 0.586
Sn 0.460 0.496 0.307
Cl 0.064 0.844 0.377
Cl 0.571 0.868 0.381
O 0.202 0.570 0.218
O 0.420 0.847 0.782
O 0.776 0.449 0.621
O 0.236 0.507 0.423
O 0.715 0.867 0.977
O 0.404 0.561 0.022
O 0.035 0.179 0.922
O 0.730 0.151 0.736
O 0.858 0.264 0.137
O 0.432 0.142 0.540
O 0.890 0.209 0.337
O 0.097 0.534 0.836
O 0.709 0.572 0.217
O 0.922 0.847 0.784
O 0.279 0.458 0.628
O 0.745 0.504 0.422
O 0.213 0.865 0.973
O 0.905 0.563 0.023
O 0.537 0.178 0.923
O 0.230 0.150 0.735
O 0.355 0.255 0.130
O 0.926 0.141 0.541
O 0.398 0.205 0.335
O 0.599 0.535 0.835
V has 6 or 7 Cl/O at 1.90–2.42 Å; Sn has 3 to 7 Cl/O at 1.95–2.48 Å; V–V contacts of 2.71–2.83 Å.

VASP's OSZICAR for S23 at 15 GPa, and the stress from its OUTCAR, to which the script adds a correction for the finite basis (the Pulay stress):
       N       E                     dE             d eps       ncg     rms          rms(c)
DAV:   1     0.118077491079E+05    0.11808E+05   -0.95836E+04 76845   0.108E+04
DAV:   2     0.480763081041E+04   -0.70001E+04   -0.62419E+04 66615   0.279E+03
DAV:   3     0.104252660803E+04   -0.37651E+04   -0.35173E+04 74400   0.104E+03
DAV:   4    -0.256152306707E+03   -0.12987E+04   -0.12181E+04 84240   0.722E+02
DAV:   5    -0.614997098361E+03   -0.35884E+03   -0.34401E+03 84840   0.559E+02
DAV:   6    -0.712401204237E+03   -0.97404E+02   -0.93795E+02 85830   0.301E+02    0.876E+01
DAV:   7    -0.567224863883E+03    0.14518E+03   -0.40111E+02 87540   0.212E+02    0.517E+01
DAV:   8    -0.564781085563E+03    0.24438E+01   -0.13219E+02 88320   0.140E+02    0.370E+01
DAV:   9    -0.567273706242E+03   -0.24926E+01   -0.50743E+01 88290   0.900E+01    0.304E+01
DAV:  10    -0.568941541902E+03   -0.16678E+01   -0.23153E+01 88320   0.682E+01    0.199E+01
DAV:  11    -0.570135785811E+03   -0.11942E+01   -0.12206E+01 88320   0.335E+01    0.155E+01
DAV:  12    -0.569966524098E+03    0.16926E+00   -0.27577E+00 88260   0.281E+01    0.890E+00
DAV:  13    -0.569778342966E+03    0.18818E+00   -0.14845E+00 88020   0.137E+01    0.417E+00
DAV:  14    -0.569789392258E+03   -0.11049E-01   -0.51499E-01 88215   0.728E+00    0.232E+00
DAV:  15    -0.569775007286E+03    0.14385E-01   -0.13698E-01 87045   0.410E+00    0.162E+00
DAV:  16    -0.569775342978E+03   -0.33569E-03   -0.47649E-02 88320   0.207E+00    0.911E-01
DAV:  17    -0.569776491957E+03   -0.11490E-02   -0.18521E-02 85500   0.149E+00    0.503E-01
DAV:  18    -0.569777004248E+03   -0.51229E-03   -0.68472E-03 88290   0.872E-01    0.223E-01
DAV:  19    -0.569777205322E+03   -0.20107E-03   -0.22770E-03 88260   0.506E-01    0.124E-01
DAV:  20    -0.569777307712E+03   -0.10239E-03   -0.90135E-04 79020   0.384E-01    0.688E-02
DAV:  21    -0.569777381363E+03   -0.73650E-04   -0.39398E-04 70530   0.210E-01    0.332E-02
DAV:  22    -0.569777411092E+03   -0.29729E-04   -0.13011E-04 55740   0.999E-02    0.259E-02
DAV:  23    -0.569777409533E+03    0.15589E-05   -0.47985E-05 40290   0.848E-02
   1 F= -.56977741E+03 E0= -.56976734E+03  d E =-.201380E-01  mag=    10.1776
  in kB     142.95152   143.34612   143.30691    -0.02652     0.00648    -0.05201
  external pressure =      143.20 kB  Pullay stress =        0.00 kB

Sn at 15 GPa, as DFT relaxed it:
I41/amd (origin choice 1); a 5.540, b 5.540, c 2.979, α 90.0, β 90.0, γ 90.0
Sn 4a 0.000 0.000 0.000
Sn has 6 neighbours at 2.87–2.98 Å.

VASP's OSZICAR for Sn at 15 GPa, and the stress from its OUTCAR, to which the script adds a correction for the finite basis (the Pulay stress):
       N       E                     dE             d eps       ncg     rms          rms(c)
DAV:   1    -0.481292747000E+02   -0.48129E+02   -0.83604E-01 31000   0.192E+01    0.101E+00
DAV:   2    -0.481332799434E+02   -0.40052E-02   -0.25809E-02 31016   0.538E+00    0.789E-01
DAV:   3    -0.481378652563E+02   -0.45853E-02   -0.12282E-02 27016   0.343E+00    0.171E-01
DAV:   4    -0.481380249404E+02   -0.15968E-03   -0.98618E-04 28952   0.145E+00    0.533E-02
DAV:   5    -0.481380317165E+02   -0.67761E-05   -0.33377E-04 28600   0.158E-01    0.250E-02
DAV:   6    -0.481380290080E+02    0.27085E-05   -0.17774E-05 21440   0.600E-02    0.708E-03
DAV:   7    -0.481380183880E+02    0.10620E-04   -0.17931E-06 19372   0.283E-02    0.206E-03
DAV:   8    -0.481380225469E+02   -0.41588E-05   -0.18567E-07 11784   0.194E-02    0.179E-03
DAV:   9    -0.481380218746E+02    0.67230E-06   -0.11691E-07 11704   0.113E-02    0.296E-04
DAV:  10    -0.481380218250E+02    0.49567E-07   -0.96907E-08 11576   0.130E-02
   1 F= -.48138022E+02 E0= -.48136185E+02  d E =-.367269E-02
  in kB     146.08333   146.08333   155.18364    -0.00000    -0.00000    -0.00000
  external pressure =      149.12 kB  Pullay stress =        0.00 kB

SnO2 at 15 GPa, as DFT relaxed it:
Pbcn; a 4.638, b 5.585, c 5.121, α 90.0, β 90.0, γ 90.0
Sn 4c 0.500 0.829 0.750
O 8d 0.265 0.100 0.575
Sn has 6 O at 1.99–2.07 Å.

VASP's OSZICAR for SnO2 at 15 GPa, and the stress from its OUTCAR, to which the script adds a correction for the finite basis (the Pulay stress):
       N       E                     dE             d eps       ncg     rms          rms(c)
DAV:   1    -0.166148406302E+03   -0.16615E+03   -0.18053E+00  7776   0.327E+01    0.300E+00
DAV:   2    -0.166112641834E+03    0.35764E-01   -0.22856E-01  8560   0.140E+01    0.162E+00
DAV:   3    -0.166117061369E+03   -0.44195E-02   -0.59762E-02  8064   0.330E+00    0.127E+00
DAV:   4    -0.166117581604E+03   -0.52024E-03   -0.46275E-03  8512   0.892E-01    0.992E-01
DAV:   5    -0.166118124156E+03   -0.54255E-03   -0.40747E-04  8176   0.776E-01    0.127E-01
DAV:   6    -0.166117847329E+03    0.27683E-03   -0.56679E-04  8384   0.100E+00    0.169E-02
DAV:   7    -0.166117854276E+03   -0.69474E-05   -0.11122E-04  7056   0.547E-02    0.235E-02
DAV:   8    -0.166117855032E+03   -0.75616E-06   -0.59578E-07  3424   0.230E-02
   1 F= -.16611786E+03 E0= -.16611786E+03  d E =-.814074E-20
  in kB     146.00863   145.98044   146.57835     0.00000     0.00000    -0.00000
  external pressure =      146.19 kB  Pullay stress =        0.00 kB

SnCl2 at 15 GPa, as DFT relaxed it:
Pnma; a 6.621, b 4.266, c 8.397, α 90.0, β 90.0, γ 90.0
Sn 4c 0.736 0.750 0.890
Cl 4c 0.965 0.250 0.684
Cl 4c 0.849 0.250 0.064
Sn has 9 Cl at 2.69–3.14 Å.

VASP's OSZICAR for SnCl2 at 15 GPa, and the stress from its OUTCAR, to which the script adds a correction for the finite basis (the Pulay stress):
       N       E                     dE             d eps       ncg     rms          rms(c)
DAV:   1    -0.155022436833E+03   -0.15502E+03   -0.34534E+00  5976   0.155E+01    0.248E+00
DAV:   2    -0.155069509668E+03   -0.47073E-01   -0.28825E-01  6696   0.566E+00    0.178E+00
DAV:   3    -0.155092809968E+03   -0.23300E-01   -0.67708E-02  6056   0.203E+00    0.114E-01
DAV:   4    -0.155093298243E+03   -0.48827E-03   -0.74935E-03  6504   0.961E-01    0.110E-01
DAV:   5    -0.155093083855E+03    0.21439E-03   -0.59161E-04  6880   0.168E-01    0.714E-02
DAV:   6    -0.155092695486E+03    0.38837E-03   -0.18860E-04  5104   0.102E-01    0.331E-02
DAV:   7    -0.155092309801E+03    0.38569E-03   -0.11224E-04  4560   0.866E-02    0.947E-03
DAV:   8    -0.155092322522E+03   -0.12721E-04   -0.72043E-06  3488   0.423E-02    0.437E-03
DAV:   9    -0.155092308616E+03    0.13906E-04   -0.17897E-06  2760   0.373E-02    0.140E-03
DAV:  10    -0.155092292263E+03    0.16353E-04   -0.16124E-06  2592   0.259E-02    0.675E-04
DAV:  11    -0.155092298367E+03   -0.61035E-05   -0.12915E-06  2544   0.300E-02    0.103E-03
DAV:  12    -0.155092298277E+03    0.89698E-07   -0.10544E-06  2496   0.203E-02
   1 F= -.15509230E+03 E0= -.15509230E+03  d E =-.112633E-12
  in kB     148.41818   148.54017   147.72578    -0.00000     0.00000     0.00000
  external pressure =      148.23 kB  Pullay stress =        0.00 kB

V2O3 at 15 GPa, as DFT relaxed it:
R-3c; a 4.866, b 4.866, c 13.757, α 90.0, β 90.0, γ 120.0
V 12c 0.000 0.000 0.153
O 18e 0.648 0.981 0.917
V has 6 O at 1.93–2.03 Å; V–V contacts of 2.66–2.83 Å.

VASP's OSZICAR for V2O3 at 15 GPa, and the stress from its OUTCAR, to which the script adds a correction for the finite basis (the Pulay stress):
       N       E                     dE             d eps       ncg     rms          rms(c)
DAV:   1     0.254871662136E+04    0.25487E+04   -0.43506E+04 69588   0.236E+03
DAV:   2     0.311097606503E+03   -0.22376E+04   -0.21711E+04 81802   0.130E+03
DAV:   3    -0.107443844419E+03   -0.41854E+03   -0.39217E+03113263   0.675E+02
DAV:   4    -0.178232182757E+03   -0.70788E+02   -0.65952E+02114229   0.287E+02
DAV:   5    -0.187652709717E+03   -0.94205E+01   -0.90175E+01116272   0.992E+01
DAV:   6    -0.189194990461E+03   -0.15423E+01   -0.14706E+01115792   0.340E+01    0.356E+01
DAV:   7    -0.127508373106E+03    0.61687E+02   -0.43364E+01103248   0.106E+02    0.194E+01
DAV:   8    -0.123893224896E+03    0.36151E+01   -0.58339E+01111320   0.939E+01    0.165E+01
DAV:   9    -0.123722464677E+03    0.17076E+00   -0.65721E+00111201   0.465E+01    0.141E+01
DAV:  10    -0.123387846799E+03    0.33462E+00   -0.98940E-01113432   0.992E+00    0.159E+01
DAV:  11    -0.124351316505E+03   -0.96347E+00   -0.37511E+00112461   0.242E+01    0.435E+00
DAV:  12    -0.124440903831E+03   -0.89587E-01   -0.30688E-01113920   0.656E+00    0.456E+00
DAV:  13    -0.124515227529E+03   -0.74324E-01   -0.74310E-02118839   0.331E+00    0.445E+00
DAV:  14    -0.124450434930E+03    0.64793E-01   -0.54515E-02112232   0.258E+00    0.476E+00
DAV:  15    -0.124622999401E+03   -0.17256E+00   -0.78087E-02106040   0.354E+00    0.479E+00
DAV:  16    -0.122874187965E+03    0.17488E+01   -0.25786E+00108176   0.207E+01    0.126E+01
DAV:  17    -0.122925119526E+03   -0.50932E-01   -0.11979E+00118048   0.118E+01    0.131E+01
DAV:  18    -0.124537467597E+03   -0.16123E+01   -0.25393E+00105922   0.197E+01    0.277E+00
DAV:  19    -0.124650240879E+03   -0.11277E+00   -0.21405E-01107936   0.803E+00    0.991E-01
DAV:  20    -0.124657359206E+03   -0.71183E-02   -0.14373E-02117200   0.198E+00    0.750E-01
DAV:  21    -0.124651080015E+03    0.62792E-02   -0.22351E-02103832   0.208E+00    0.111E+00
DAV:  22    -0.124662160047E+03   -0.11080E-01   -0.80348E-03109184   0.168E+00    0.179E-01
DAV:  23    -0.124660485683E+03    0.16744E-02   -0.47091E-03109944   0.839E-01    0.452E-01
DAV:  24    -0.124660603524E+03   -0.11784E-03   -0.49300E-04114168   0.351E-01    0.438E-01
DAV:  25    -0.124660928669E+03   -0.32515E-03   -0.32497E-05 90504   0.849E-02    0.402E-01
DAV:  26    -0.124662228525E+03   -0.12999E-02   -0.45967E-04106008   0.306E-01    0.166E-01
DAV:  27    -0.124662394966E+03   -0.16644E-03   -0.87432E-05110312   0.128E-01    0.120E-01
DAV:  28    -0.124662433013E+03   -0.38047E-04   -0.59999E-06 58312   0.388E-02    0.106E-01
DAV:  29    -0.124662446294E+03   -0.13281E-04   -0.18175E-06 52064   0.289E-02    0.994E-02
DAV:  30    -0.124662475403E+03   -0.29109E-04   -0.31257E-06 51264   0.452E-02    0.849E-02
DAV:  31    -0.124662546065E+03   -0.70663E-04   -0.38920E-05 86072   0.766E-02    0.387E-02
DAV:  32    -0.124662561797E+03   -0.15732E-04   -0.20883E-05 71456   0.523E-02    0.240E-02
DAV:  33    -0.124662569130E+03   -0.73331E-05   -0.19563E-06 51368   0.290E-02    0.142E-02
DAV:  34    -0.124662575952E+03   -0.68214E-05   -0.52433E-06 56448   0.366E-02    0.808E-03
DAV:  35    -0.124662575968E+03   -0.15989E-07   -0.25884E-06 47640   0.405E-02
   1 F= -.12466258E+03 E0= -.12464883E+03  d E =-.274906E-01  mag=     7.9999
  in kB     132.06490   132.06490   133.53154    -0.00000     0.00000    -0.00000
  external pressure =      132.55 kB  Pullay stress =        0.00 kB
